# Thermal conductivity of the lattice: Y12ZnSn4, polymorph S16

The DFT runs are in VASP (r²SCAN+rVV10).

Y12ZnSn4 is treated as an alloy, with no charges.

Thermal conductivity of the lattice of polymorph S16, from three-phonon and isotope scattering in the learned potential (phono3py, relaxation times, with the terms between branches)
| T (K) | Mean over directions (W/(m K)) | Share from coherence between branches |
| --- | --- | --- |
| 100 | 2.59 | 3% |
| 200 | 1.36 | 12% |
| 300 | 0.994 | 21% |
| 600 | 0.654 | 40% |
| 900 | 0.543 | 52% |

At 300 K, in W/(m K)
| Mean | Error bar | Along a | Along b | Along c | Mean with 30 nm grains |
| --- | --- | --- | --- | --- | --- |
| 0.99 | ±0.19 | 0.963 | 0.963 | 1.06 | 0.687 |

Sources of the error bar of S16, added in quadrature
| Source | Arithmetic | Change (W/(m K)) |
| --- | --- | --- |
| Mesh, carried on to an endless one | (0.994 − 0.918)/(∛(441/150) − 1) | 0.176 |
| Range of the constants | 0.976 − 0.918 | 0.058 |
| The potential against DFT, in the particle part | 0.790 × (1.00²/0.99^3.5 − 1) | 0.028 |
| The potential against DFT, in the coherence | 0.204 × (1/√0.99 − 1) | 0.001 |

Diffusivity κ/C and effusivity √(κC) of S16, from the mean conductivity and the harmonic heat capacity
| T (K) | κ (W/(m K)) | C (MJ/(m³ K)) | Diffusivity (mm²/s) | Effusivity (W √s/(m² K)) |
| --- | --- | --- | --- | --- |
| 100 | 2.59 | 1.16 | 2.22 | 1740 |
| 300 | 0.994 | 1.43 | 0.693 | 1190 |
| 600 | 0.654 | 1.47 | 0.446 | 980 |

The modes of S16 at 300 K, with medians weighted by the heat carried as particles
| Median frequency (THz) | Speed (km/s) | Lifetime (ps) | Mean free path (nm) |
| --- | --- | --- | --- |
| 1.0 | 1.98 | 8.8 | 18 |

Anharmonicity of S16
| T (K) | Width ÷ frequency, capped at 100%, mean by heat capacity | Heat capacity in overdamped modes | Anharmonic share of the rms force |
| --- | --- | --- | --- |
| 100 | 0.5% | 0.0% | 12% |
| 300 | 1.5% | 0.0% | 19% |
| 600 | 3.0% | 0.0% | 29% |

The potential's forces over r²SCAN+rVV10's, in a shaken cell of S16
| Part | Ratio | Rms miss |
| --- | --- | --- |
| Harmonic | 0.99 | 5% |
| Anharmonic | 1.00 | 13% |

Limits and warnings
The bar is the mean's alone, and covers the mesh and the range of the third-order constants, and the potential's difference from DFT. It doesn't cover the harmonic supercell's size, four-phonon scattering, the shift of frequencies with temperature or defects, which may matter more.
This is the lattice's part alone. If it is a metal, as in the DFT that relaxed it, the electrons carry heat too and scatter the phonons, and both are left out.
The values are for a perfect crystal, and assume that the phase survives at each temperature.

Wall time and hardware
The test of anharmonicity, the third-order constants and phono3py's three runs, in the learned potential, for S16 (17 atoms in the cell): 216 s on one H100 and 20 CPU cores, both shared with up to five other calculations.
Three self-consistent points with forces in r²SCAN+rVV10 (VASP, without symmetry), for S16 (17 atoms in the cell): 37 min on 16 CPU cores.


